# Thermal conductivity of the lattice: SrVPo3, polymorph S7

The DFT runs are in VASP (r²SCAN+rVV10).

The nominal charges in SrVPo3 are Sr +2, V +4 and Po -2.

Thermal conductivity of the lattice of polymorph S7, from three-phonon and isotope scattering in PET-MAD (phono3py, relaxation times, with the terms between branches)
| T (K) | Mean over directions (W/(m K)) | Share from coherence between branches |
| --- | --- | --- |
| 100 | 1.75 | 9% |
| 200 | 0.998 | 17% |
| 300 | 0.723 | 23% |
| 600 | 0.434 | 36% |
| 900 | 0.335 | 44% |

At 300 K, in W/(m K)
| Mean | Error bar | Along a | Along b | Along c | Mean with 30 nm grains |
| --- | --- | --- | --- | --- | --- |
| 0.7 | ±0.3 | 1.56 | 0.537 | 0.116 | 0.649 |

Sources of the error bar of S7, added in quadrature
| Source | Arithmetic | Change (W/(m K)) |
| --- | --- | --- |
| Mesh, carried on to an endless one | (0.723 − 0.704)/(∛(324/147) − 1) | 0.063 |
| Range of the constants | 0.838 − 0.704 | 0.134 |
| The potential against DFT, in the particle part | 0.557 × (0.90²/0.85^3.5 − 1) | 0.240 |
| The potential against DFT, in the coherence | 0.166 × (1/√0.85 − 1) | 0.014 |

Diffusivity κ/C and effusivity √(κC) of S7, from the mean conductivity and the harmonic heat capacity
| T (K) | κ (W/(m K)) | C (MJ/(m³ K)) | Diffusivity (mm²/s) | Effusivity (W √s/(m² K)) |
| --- | --- | --- | --- | --- |
| 100 | 1.75 | 0.966 | 1.81 | 1300 |
| 300 | 0.723 | 1.15 | 0.628 | 910 |
| 600 | 0.434 | 1.18 | 0.369 | 710 |

The modes of S7 at 300 K, with medians weighted by the heat carried as particles
| Median frequency (THz) | Speed (km/s) | Lifetime (ps) | Mean free path (nm) |
| --- | --- | --- | --- |
| 1.8 | 1.33 | 3.0 | 3.9 |

Anharmonicity of S7
| T (K) | Width ÷ frequency, capped at 100%, mean by heat capacity | Heat capacity in overdamped modes | Anharmonic share of the rms force |
| --- | --- | --- | --- |
| 100 | 1.5% | 0.0% | 17% |
| 300 | 4.4% | 0.0% | 28% |
| 600 | 8.7% | 0.0% | 38% |

The potential's forces over r²SCAN+rVV10's (with 2 of the cell's spins up and 2 down, and U = 2.20 eV on V, from the calculation of U), in a shaken cell of S7
| Part | Ratio | Rms miss |
| --- | --- | --- |
| Harmonic | 0.85 | 30% |
| Anharmonic | 0.90 | 36% |

Limits and warnings
The bar is the mean's alone, and covers the mesh and the range of the third-order constants, and the potential's difference from DFT. It doesn't cover the harmonic supercell's size, four-phonon scattering, the shift of frequencies with temperature or defects, which may matter more. The values along a, b and c understate the anisotropy: on the same mesh the principal values of S7 at 300 K are 0.0766, 0.537 and 1.56 W/(m K).
In S7 a shorter range for the third-order constants changes the value by 19%, so it isn't converged in that range.
This is the lattice's part alone. If it is a metal, as in the DFT that relaxed it, the electrons carry heat too and scatter the phonons, and both are left out.
For these phonons DFT's structure of S7 was relaxed afresh in PET-MAD, which changed it by 0.3% in volume and up to 0.36 Å in an atom's place. The phonons are those of the result, which can differ from the search's structure too.
In PET-MAD S7 doesn't keep DFT's structure (P1). Relaxed and then shaken, it falls by a further 1.5 meV per atom to a distorted one (P1), and its phonons are those of that structure.
The potential has no spins, so magnetic order, its heat capacity and its coupling to the lattice are left out.
For Sr in S7 41% of the rms force isn't harmonic at 600 K, so that element's motion is rough from there.
No separate long-range electric term is added to the phonons, so the splitting of longitudinal from transverse optical modes is missing at Γ and rough near it.
The values are for a perfect crystal, and assume that the phase survives at each temperature.

Potential
The potential here is PET-MAD (pet-mad-s v1.6.0), an open one that learned r²SCAN and covers these elements. It has no spin–orbit coupling, and no bar covers that. Po is given a mass of 208.98, and the heat and damage of radioactive decay are left out.

Wall time and hardware
The test of anharmonicity, the third-order constants and phono3py's three runs, in PET-MAD, for S7 (20 atoms in the cell): 960 s on 60 CPU cores, of which the potential used 32.
Three self-consistent points with forces in r²SCAN+rVV10 (VASP, without symmetry), for S7 (20 atoms in the cell): 167 min on 16 CPU cores.


